# A search for the first reaction for F1-34: BaSrMo3PbO9

Its self-consistent runs, the preliminary ones and those for corrections included. Energies and band edges depend on the cutoff and k-points, and different programs and functionals share no zero
| Program | Functional | Cutoff (eV) | Cell | Å³/atom | k-points | Energy (eV) | Pressure (GPa) | Largest force (eV/Å) |
| --- | --- | --- | --- | --- | --- | --- | --- | --- |
| VASP | r2scan+rvv10 (spin) | 500 | Ba2Mo2O8 | 16.756 | 8 | −187.63380 |  | 0.0390 |
| VASP | r2scan+rvv10 | 600 | Ba2Mo2O8 | 16.477 | 5 | −187.66086 | −0.050 | 0.0133 |
| VASP | r2scan+rvv10 | 600 | Ba2Mo2O8 | 16.477 | 24 | −187.66140 | −0.041 | 0.0127 |
| VASP | r2scan+rvv10 (spin) | 500 | Sr4Mo20O32 | 11.743 | 6 | −919.89858 |  | 0.4016 |
| VASP | r2scan+rvv10 | 600 | Sr4Mo20O32 | 11.549 | 6 | −920.15971 | 0.028 | 0.0379 |
| VASP | r2scan+rvv10 | 600 | Sr4Mo20O32 | 11.549 | 22 | −920.16149 | 0.002 | 0.0405 |
| VASP | r2scan+rvv10 (spin) | 500 | Sr4Mo20O32 | 11.549 | 9 | −920.11505 |  | 0.0566 |
| VASP | r2scan+rvv10 | 500 | Sr4Mo20O32 | 11.549 | 9 | −920.11506 |  | 0.0590 |
| VASP | r2scan+rvv10 | 600 | Sr4Mo20O32 | 11.549 | 14 | −920.16128 | 0.003 | 0.0406 |
| VASP | r2scan+rvv10 (spin) | 500 | Sr2Mo2O8 | 14.609 | 14 | −172.21588 |  | 0.2178 |
| VASP | r2scan+rvv10 | 600 | Sr2Mo2O8 | 14.387 | 8 | −172.25520 | 0.133 | 0.0395 |
| VASP | r2scan+rvv10 | 600 | Sr2Mo2O8 | 14.387 | 44 | −172.25638 | 0.126 | 0.0397 |
| VASP | r2scan+rvv10 (spin) | 500 | K6Ta2O8 | 17.767 | 10 | −236.38992 |  | 0.1772 |
| VASP | r2scan+rvv10 | 600 | K6Ta2O8 | 17.429 | 7 | −236.42812 | 0.002 | 0.0231 |
| VASP | r2scan+rvv10 | 600 | K6Ta2O8 | 17.429 | 42 | −236.42883 | 0.020 | 0.0212 |
| VASP | r2scan+rvv10 (spin) | 500 | K9O30Ta10 | 12.945 | 6 | −897.72050 |  | 0.1415 |
| VASP | r2scan+rvv10 | 600 | K9O30Ta10 | 12.833 | 10 | −897.83021 | 0.021 | 0.0106 |
| VASP | r2scan+rvv10 (spin) | 500 | K9O30Ta10 | 12.833 | 14 | −897.79682 |  | 0.0175 |
| VASP | r2scan+rvv10 | 500 | K9O30Ta10 | 12.833 | 14 | −897.78834 |  | 0.0184 |
| VASP | r2scan+rvv10 (spin) | 500 | K9O30Ta10 | 12.833 | 14 | −897.79192 |  | 0.0178 |
| VASP | r2scan+rvv10 (spin) | 500 | K9O30Ta10 | 12.833 | 14 | −897.79682 |  | 0.0176 |
| VASP | r2scan+rvv10 (spin) | 500 | K9O30Ta10 | 12.833 | 14 | −897.79680 |  | 0.0179 |
| VASP | r2scan+rvv10 (spin) | 500 | K9O30Ta10 | 12.833 | 14 | −897.79677 |  | 0.0170 |
| VASP | r2scan+rvv10 | 600 | K9O30Ta10 | 12.833 | 50 | −897.83760 | −0.015 | 0.0111 |
| VASP | r2scan+rvv10 (spin) | 500 | K4Ta8O22 | 12.392 | 4 | −669.77769 |  | 0.0743 |
| VASP | r2scan+rvv10 | 600 | K4Ta8O22 | 12.300 | 4 | −669.82407 | 0.037 | 0.0143 |
| VASP | r2scan+rvv10 | 600 | K4Ta8O22 | 12.300 | 10 | −669.82586 | 0.021 | 0.0153 |
| VASP | r2scan+rvv10 (spin) | 500 | K1Ta1O3 | 12.738 | 10 | −91.10489 |  | 0.0000 |
| VASP | r2scan+rvv10 | 600 | K1Ta1O3 | 12.627 | 8 | −91.10720 | 0.061 | 0.0000 |
| VASP | r2scan+rvv10 | 600 | K1Ta1O3 | 12.627 | 28 | −91.11709 | 0.030 | 0.0000 |
| VASP | r2scan+rvv10 (spin) | 500 | K4Ta4O12 | 15.782 | 8 | −362.74717 |  | 0.0910 |
| VASP | r2scan+rvv10 | 600 | K4Ta4O12 | 15.574 | 6 | −362.79051 | 0.061 | 0.0159 |
| VASP | r2scan+rvv10 | 600 | K4Ta4O12 | 15.574 | 24 | −362.79052 | 0.048 | 0.0142 |
| VASP | r2scan+rvv10 (spin) | 500 | Ba2Ta4O12 | 13.863 | 10 | −386.70184 |  | 0.1793 |
| VASP | r2scan+rvv10 | 600 | Ba2Ta4O12 | 13.709 | 6 | −386.75617 | 0.026 | 0.0355 |
| VASP | r2scan+rvv10 | 600 | Ba2Ta4O12 | 13.709 | 33 | −386.75833 | 0.032 | 0.0354 |
| VASP | r2scan+rvv10 (spin) | 500 | K1Mo1O3 | 12.077 | 10 | −63.51446 |  | 0.0000 |
| VASP | r2scan+rvv10 (spin) | 600 | K1Mo1O3 | 11.923 | 14 | −63.61347 | 0.236 | 0.0000 |
| VASP | r2scan+rvv10 (spin) | 600 | K1Mo1O3 | 11.924 | 14 | −63.61347 | 0.233 | 0.0000 |
| VASP | r2scan+rvv10 (spin) | 500 | K1Mo1O3 | 11.923 | 19 | −63.60180 |  | 0.0000 |
| VASP | r2scan+rvv10 | 500 | K1Mo1O3 | 11.923 | 19 | −63.60178 |  | 0.0000 |
| VASP | r2scan+rvv10 (spin) | 500 | K2Mo2O6 | 11.923 | 11 | −127.21366 |  | 0.0000 |
| VASP | r2scan+rvv10 (spin) | 500 | K2Mo2O6 | 11.923 | 24 | −127.20555 |  | 0.0000 |
| VASP | r2scan+rvv10 | 600 | K1Mo1O3 | 11.923 | 40 | −63.60058 | 0.273 | 0.0000 |
| VASP | r2scan+rvv10 (spin) | 500 | K8Sr2Ta10O30 | 12.801 | 6 | −937.88494 |  | 0.0559 |
| VASP | r2scan+rvv10 | 600 | K8Sr2Ta10O30 | 12.697 | 10 | −937.70140 | 0.030 | 0.0059 |
| VASP | r2scan+rvv10 (spin) | 500 | K8Sr2Ta10O30 | 12.697 | 13 | −937.66563 |  | 0.0186 |
| VASP | r2scan+rvv10 | 500 | K8Sr2Ta10O30 | 12.697 | 13 | −937.66561 |  | 0.0186 |
| VASP | r2scan+rvv10 (spin) | 500 | K8Sr2Ta10O30 | 12.697 | 13 | −937.66561 |  | 0.0186 |
| VASP | r2scan+rvv10 (spin) | 500 | K8Sr2Ta10O30 | 12.697 | 13 | −937.66562 |  | 0.0185 |
| VASP | r2scan+rvv10 | 600 | K8Sr2Ta10O30 | 12.697 | 38 | −937.66652 | 0.038 | 0.0217 |
| VASP | r2scan+rvv10 (spin) | 500 | K4Ba1Ta5O15 | 12.944 | 7 | −476.61100 |  | 0.0378 |
| VASP | r2scan+rvv10 | 600 | K4Ba1Ta5O15 | 12.836 | 13 | −476.47255 | 0.034 | 0.0030 |
| VASP | r2scan+rvv10 (spin) | 500 | K4Ba1Ta5O15 | 12.836 | 18 | −476.45508 |  | 0.0061 |
| VASP | r2scan+rvv10 | 500 | K4Ba1Ta5O15 | 12.836 | 18 | −476.45508 |  | 0.0060 |
| VASP | r2scan+rvv10 (spin) | 500 | K4Ba1Ta5O15 | 12.836 | 18 | −476.45508 |  | 0.0054 |
| VASP | r2scan+rvv10 (spin) | 500 | K4Ba1Ta5O15 | 12.836 | 18 | −476.45507 |  | 0.0051 |
| VASP | r2scan+rvv10 (spin) | 500 | K4Ba1Ta5O15 | 12.836 | 18 | −476.45513 |  | 0.0059 |
| VASP | r2scan+rvv10 (spin) | 500 | K4Ba1Ta5O15 | 12.836 | 18 | −476.45508 |  | 0.0057 |
| VASP | r2scan+rvv10 | 600 | K4Ba1Ta5O15 | 12.836 | 50 | −476.47308 | −0.017 | 0.0133 |
| VASP | r2scan+rvv10 (spin) | 500 | Sr4Ta8O24 | 13.153 | 6 | −742.64411 |  | 0.0928 |
| VASP | r2scan+rvv10 | 600 | Sr4Ta8O24 | 13.051 | 5 | −742.67869 | −0.015 | 0.0180 |
| VASP | r2scan+rvv10 | 600 | Sr4Ta8O24 | 13.051 | 16 | −742.67842 | −0.023 | 0.0177 |
| VASP | r2scan+rvv10 (spin) | 500 | Ba3Sr1Mo4O16 | 16.220 | 10 | −367.44227 |  | 0.1132 |
| VASP | r2scan+rvv10 | 600 | Ba3Sr1Mo4O16 | 15.952 | 7 | −367.50173 | −0.049 | 0.0254 |
| VASP | r2scan+rvv10 | 600 | Ba3Sr1Mo4O16 | 15.952 | 36 | −367.50181 | −0.061 | 0.0257 |
| VASP | r2scan+rvv10 (spin) | 500 | K3Sr1Ta4O12 | 12.813 | 9 | −377.61871 |  | 0.0633 |
| VASP | r2scan+rvv10 | 600 | K3Sr1Ta4O12 | 12.714 | 9 | −377.64049 | 0.033 | 0.0120 |
| VASP | r2scan+rvv10 (spin) | 500 | K3Sr1Ta4O12 | 12.714 | 15 | −377.57932 |  | 0.0511 |
| VASP | r2scan+rvv10 | 500 | K3Sr1Ta4O12 | 12.714 | 15 | −377.57933 |  | 0.0497 |
| VASP | r2scan+rvv10 (spin) | 500 | K3Sr1Ta4O12 | 12.714 | 15 | −377.57933 |  | 0.0523 |
| VASP | r2scan+rvv10 (spin) | 500 | K3Sr1Ta4O12 | 12.714 | 15 | −377.57949 |  | 0.0520 |
| VASP | r2scan+rvv10 (spin) | 500 | K3Sr1Ta4O12 | 12.714 | 15 | −377.57933 |  | 0.0522 |
| VASP | r2scan+rvv10 | 600 | K3Sr1Ta4O12 | 12.714 | 30 | −377.62149 | 0.053 | 0.0412 |
